# Thermodynamic integration for F2-1: Cs15Na3Nb2V2AsPO24

Its self-consistent runs, the preliminary ones and those for corrections included. Energies and band edges depend on the cutoff and k-points, and different programs and functionals share no zero
| Program | Functional | Cutoff (eV) | Cell | Å³/atom | k-points | Energy (eV) | Pressure (GPa) | Largest force (eV/Å) |
| --- | --- | --- | --- | --- | --- | --- | --- | --- |
| VASP | r2scan+rvv10 | 600 | Cs15Na3Nb2V2As1P1O24 | 21.016 | 7 | −761.05010 | 0.029 | 0.0450 |
| VASP | r2scan+rvv10 | 600 | Cs30Na6Nb4V4As2P2O48 | 22.646 | 2 | −1504.86945 | −1.026 | 6.4521 |
| VASP | r2scan+rvv10 | 600 | Cs30Na6Nb4V4As2P2O48 | 22.875 | 2 | −1502.77063 | −1.761 | 7.3710 |
| VASP | r2scan+rvv10 | 600 | Cs15Na3Nb2V2As1P1O24 | 23.258 | 3 | −746.24689 | −0.438 | 6.6515 |
| VASP | r2scan+rvv10 | 600 | Cs30Na6Nb4V4As2P2O48 | 21.332 | 2 | −1516.80323 | −2.010 | 3.1597 |
| VASP | r2scan+rvv10 | 600 | Cs30Na6Nb4V4As2P2O48 | 27.038 | 2 | −1484.23242 | −0.341 | 7.9956 |
| VASP | r2scan+rvv10 | 600 | Cs15Na3Nb2V2As1P1O24 | 24.198 | 3 | −746.46577 | −1.912 | 7.1400 |
| VASP | r2scan+rvv10 | 600 | Cs30Na6Nb4V4As2P2O48 | 23.248 | 2 | −1505.60696 | −2.719 | 6.8807 |
| VASP | r2scan+rvv10 | 600 | Cs30Na6Nb4V4As2P2O48 | 22.007 | 2 | −1510.18130 | −1.025 | 5.3158 |
| VASP | r2scan+rvv10 | 600 | Cs15Na3Nb2V2As1P1O24 | 24.822 | 3 | −743.04735 | −2.101 | 6.2635 |
| VASP | r2scan+rvv10 | 600 | Cs30Na6Nb4V4As2P2O48 | 22.402 | 2 | −1508.84508 | −2.391 | 3.8537 |
| VASP | r2scan+rvv10 | 600 | Cs30Na6Nb4V4As2P2O48 | 21.638 | 2 | −1515.25668 | −1.879 | 3.3201 |
| VASP | r2scan+rvv10 | 600 | Cs15Na3Nb2V2As1P1O24 | 21.499 | 3 | −757.36680 | −0.967 | 3.3160 |
| VASP | r2scan+rvv10 | 600 | Cs30Na6Nb4V4As2P2O48 | 24.877 | 2 | −1470.39595 | −1.318 | 7.9972 |
